# Searches of neighbouring compositions: VXe2Se3N

DFT here is VASP in r²SCAN+rVV10. “The potential” is a learned interatomic potential.

VSe2N, as DFT relaxed it:
P1; a 3.387, b 3.393, c 16.319, α 87.6, β 84.4, γ 61.6
V 0.560 0.896 0.274
V 0.407 0.552 0.892
Se 0.847 0.233 0.369
Se 0.786 0.883 0.797
Se 0.272 0.560 0.180
Se 0.028 0.220 0.986
N 0.384 0.963 0.555
N 0.243 0.155 0.612
V has 6 Se at 2.47–2.51 Å; N–N contacts of 1.10 Å.

The relaxation of VSe2N on the coarser k-mesh, printed by the script:
step   energy/eV  volume/Å³  force/(eV/Å)  pressure/GPa  cycles
   1  -111.17718    158.433        0.1375         1.693      23
   2  -111.19926    161.619        0.1314         1.341      13
   3  -111.26854    169.287        0.0494        -0.381      19
   4  -111.27572    165.357        0.0662         0.066      17
   5  -111.27643    164.631        0.0233         0.055      14
   6   -111.2768    164.676        0.1183        -0.031      16
   7   -111.2771    164.662        0.4107        -0.202      21
   8  -111.27765    164.744        0.1693        -0.076      11
   9  -111.27819     164.99        0.0297        -0.065      19
  10  -111.27558     164.27        1.0002        -0.311      17
  11  -111.27872    164.509         0.064         0.019      18
  12  -111.27835    163.439        0.5751        -0.126      18
  13  -111.27925    164.128        0.0235         0.016      18
  14  -111.19587    161.793        4.6106        -1.471      19
  15  -111.27935    164.079        0.0217         0.018      20
  16  -111.27905    163.915        0.0554         0.051      18
  17  -111.27937    163.943         0.081          0.02      15
  18  -111.27943    164.617        0.5006        -0.292      18
  19  -111.27984    164.402        0.0659        -0.039      13
  20  -111.28053    164.263        0.1305        -0.067      14
  21   -111.2805    164.162        0.0619        -0.021      13
  22  -111.28055    164.143        0.0496        -0.004      15
  23  -111.28053    164.256        0.0456        -0.061      13
  24  -111.28067    164.167        0.0065        -0.006      13

VASP's OSZICAR for VSe2N, on the final 11×11×2 k-mesh:
       N       E                     dE             d eps       ncg     rms          rms(c)
DAV:   1     0.895903982719E+03    0.89590E+03   -0.29136E+04 24843   0.157E+03
DAV:   2    -0.334861105089E+01   -0.89925E+03   -0.85574E+03 38918   0.849E+02
DAV:   3    -0.134573312414E+03   -0.13122E+03   -0.12704E+03 38751   0.325E+02
DAV:   4    -0.143058079633E+03   -0.84848E+01   -0.82534E+01 40056   0.852E+01
DAV:   5    -0.143471122455E+03   -0.41304E+00   -0.39234E+00 38720   0.214E+01
DAV:   6    -0.143512774026E+03   -0.41652E-01   -0.39403E-01 40856   0.532E+00    0.265E+01
DAV:   7    -0.110976777651E+03    0.32536E+02   -0.31804E+01 34848   0.881E+01    0.103E+01
DAV:   8    -0.111283184207E+03   -0.30641E+00   -0.38332E+00 37768   0.245E+01    0.916E+00
DAV:   9    -0.111578839430E+03   -0.29566E+00   -0.21037E+00 38554   0.262E+01    0.651E+00
DAV:  10    -0.111331991255E+03    0.24685E+00   -0.21992E+00 38664   0.214E+01    0.298E+00
DAV:  11    -0.111294773194E+03    0.37218E-01   -0.31016E-01 37672   0.856E+00    0.184E+00
DAV:  12    -0.111293427941E+03    0.13453E-02   -0.10990E-01 39776   0.490E+00    0.126E+00
DAV:  13    -0.111286791102E+03    0.66368E-02   -0.69298E-02 37381   0.338E+00    0.757E-01
DAV:  14    -0.111287951630E+03   -0.11605E-02   -0.23695E-02 38912   0.154E+00    0.640E-01
DAV:  15    -0.111287169992E+03    0.78164E-03   -0.25891E-02 38341   0.202E+00    0.373E-01
DAV:  16    -0.111287576735E+03   -0.40674E-03   -0.11221E-02 39088   0.139E+00    0.231E-01
DAV:  17    -0.111288435963E+03   -0.85923E-03   -0.21187E-03 34760   0.473E-01    0.176E-01
DAV:  18    -0.111288132301E+03    0.30366E-03   -0.12355E-03 37048   0.400E-01    0.761E-02
DAV:  19    -0.111288169404E+03   -0.37102E-04   -0.19636E-04 35464   0.152E-01    0.551E-02
DAV:  20    -0.111288116989E+03    0.52415E-04   -0.70757E-05 36808   0.107E-01    0.276E-02
DAV:  21    -0.111288097751E+03    0.19237E-04   -0.11601E-04 35376   0.109E-01    0.141E-02
DAV:  22    -0.111288097151E+03    0.60081E-06   -0.16241E-05 29856   0.383E-02
   1 F= -.11128810E+03 E0= -.11128257E+03  d E =-.110481E-01  mag=     2.2123

V2Se2N, as DFT relaxed it:
P-3m1; a 3.125, b 3.125, c 8.772, α 90.0, β 90.0, γ 120.0
V 2d 0.333 0.667 0.113
Se 2d 0.333 0.667 0.690
N 1a 0.000 0.000 0.000
V has 6 Se/N at 2.06–2.50 Å; V–V contacts of 2.69 Å.

The relaxation of V2Se2N on the coarser k-mesh, printed by the script:
step  energy/eV  volume/Å³  force/(eV/Å)  pressure/GPa  cycles
   1   -73.8157      73.65        0.3482         0.062      11
   2  -73.81382     75.129        0.3571         -1.03      11
   3  -73.82426     74.182        0.0042        -0.016      10

VASP's OSZICAR for V2Se2N, on the final 12×12×4 k-mesh:
       N       E                     dE             d eps       ncg     rms          rms(c)
DAV:   1    -0.745727500689E+02   -0.74573E+02   -0.30870E+00  8576   0.348E+01    0.569E+00
DAV:   2    -0.750789599087E+02   -0.50621E+00   -0.10916E+01  9008   0.549E+01    0.857E+00
DAV:   3    -0.737766091986E+02    0.13024E+01   -0.29778E+00  8912   0.386E+01    0.610E-01
DAV:   4    -0.738313521531E+02   -0.54743E-01   -0.17399E-01  7440   0.266E+00    0.343E-01
DAV:   5    -0.738311785337E+02    0.17362E-03   -0.80874E-03  9248   0.120E+00    0.201E-01
DAV:   6    -0.738311120886E+02    0.66445E-04   -0.35146E-03  8712   0.118E+00    0.101E-01
DAV:   7    -0.738310443308E+02    0.67758E-04   -0.31381E-04  8608   0.272E-01    0.521E-02
DAV:   8    -0.738310145212E+02    0.29810E-04   -0.64923E-05  8784   0.146E-01    0.264E-02
DAV:   9    -0.738310121987E+02    0.23225E-05   -0.96258E-05  8424   0.186E-01    0.125E-02
DAV:  10    -0.738310094099E+02    0.27888E-05   -0.61700E-06  6016   0.467E-02    0.556E-03
DAV:  11    -0.738310094968E+02   -0.86947E-07   -0.26135E-06  4216   0.255E-02
   1 F= -.73831009E+02 E0= -.73827279E+02  d E =-.746093E-02

VSe3Xe, as DFT relaxed it:
P-1; a 5.254, b 7.099, c 16.466, α 94.8, β 99.2, γ 90.0
V 2i 0.293 0.142 0.087
V 2i 0.707 0.358 0.913
Se 2i 0.557 0.410 0.181
Se 2i 0.877 0.090 0.819
Se 2i 0.124 0.410 0.181
Se 2i 0.444 0.089 0.819
Se 2i 0.762 0.130 0.025
Se 2i 0.238 0.370 0.975
Xe 2i 0.054 0.299 0.606
Xe 2i 0.452 0.204 0.403
V has 8 Se at 2.53–2.81 Å; Se–Se contacts of 2.27 Å.

The relaxation of VSe3Xe on the coarser k-mesh, printed by the script:
step   energy/eV  volume/Å³  force/(eV/Å)  pressure/GPa  cycles
   1  -335.08918    581.384        0.4912         0.871      49
   2  -335.08975    593.059        0.4865         0.632      25
   3  -335.19316    591.564        0.1868        -0.028      30
   4  -335.20487    586.514         0.072         0.026      24
   5  -335.59839    586.514        0.5491         0.321      47
   6  -335.59628    598.297        0.7186         0.138      28
   7  -335.63641    612.015        0.7426        -0.059      18
   8  -335.75375    623.453        0.6521        -0.346      19
   9  -335.78107    641.016        0.6145          -0.5      19
  10  -335.80761    627.227        0.5788        -0.315      18
  11  -335.81822    620.751        0.5261        -0.269      18
  12    -335.881    616.185        0.2648        -0.261      17
  13  -335.90551    604.325        0.1744        -0.094      18
  14  -335.91107    607.073        0.1256         0.018      16
  15  -335.91528    604.216        0.0314         0.014      16
  16  -335.91512     603.62        0.0562         0.014      12
  17  -335.91546    604.115        0.0031         0.013      11

VASP's OSZICAR for VSe3Xe, on the final 7×5×2 k-mesh:
       N       E                     dE             d eps       ncg     rms          rms(c)
DAV:   1     0.212208235528E+04    0.21221E+04   -0.67628E+04 16940   0.152E+03
DAV:   2     0.493867982178E+02   -0.20727E+04   -0.19579E+04 28360   0.881E+02
DAV:   3    -0.359416472681E+03   -0.40880E+03   -0.39424E+03 27325   0.370E+02
DAV:   4    -0.402048688156E+03   -0.42632E+02   -0.41681E+02 28920   0.172E+02
DAV:   5    -0.405484199393E+03   -0.34355E+01   -0.33496E+01 27950   0.475E+01
DAV:   6    -0.405896663335E+03   -0.41246E+00   -0.40139E+00 29040   0.162E+01    0.382E+01
DAV:   7    -0.334082039714E+03    0.71815E+02   -0.56796E+01 27080   0.865E+01    0.136E+01
DAV:   8    -0.335402319329E+03   -0.13203E+01   -0.10214E+01 28130   0.327E+01    0.122E+01
DAV:   9    -0.335721494586E+03   -0.31918E+00   -0.13572E+00 28580   0.825E+00    0.104E+01
DAV:  10    -0.335587453927E+03    0.13404E+00   -0.30637E+00 27390   0.160E+01    0.467E+00
DAV:  11    -0.335933182040E+03   -0.34573E+00   -0.10526E+00 28000   0.988E+00    0.314E+00
DAV:  12    -0.335976163073E+03   -0.42981E-01   -0.25943E-01 28250   0.630E+00    0.189E+00
DAV:  13    -0.335964770945E+03    0.11392E-01   -0.90788E-02 28400   0.336E+00    0.904E-01
DAV:  14    -0.335971307819E+03   -0.65369E-02   -0.14236E-02 28070   0.126E+00    0.446E-01
DAV:  15    -0.335962366161E+03    0.89417E-02   -0.86684E-03 28210   0.102E+00    0.268E-01
DAV:  16    -0.335957730642E+03    0.46355E-02   -0.72895E-03 26740   0.550E-01    0.208E-01
DAV:  17    -0.335955868592E+03    0.18621E-02   -0.34188E-03 27560   0.434E-01    0.107E-01
DAV:  18    -0.335953633470E+03    0.22351E-02   -0.13872E-03 28710   0.348E-01    0.101E-01
DAV:  19    -0.335951463492E+03    0.21700E-02   -0.43014E-03 26880   0.443E-01    0.919E-02
DAV:  20    -0.335951793491E+03   -0.33000E-03   -0.38373E-03 25960   0.249E-01    0.420E-02
DAV:  21    -0.335951767793E+03    0.25698E-04   -0.20527E-04 26860   0.111E-01    0.309E-02
DAV:  22    -0.335951769498E+03   -0.17051E-05   -0.14221E-04 24295   0.850E-02    0.231E-02
DAV:  23    -0.335951778516E+03   -0.90172E-05   -0.76307E-05 20400   0.420E-02    0.131E-02
DAV:  24    -0.335951779617E+03   -0.11014E-05   -0.36819E-06 11170   0.277E-02
   1 F= -.33595178E+03 E0= -.33594930E+03  d E =-.495562E-02  mag=     4.0714

VSe3Xe2, as DFT relaxed it:
P-1; a 5.935, b 10.981, c 14.818, α 105.2, β 101.5, γ 90.0
V 2i 0.727 0.000 0.000
V 2i 0.227 0.500 0.000
Se 2i 0.032 0.161 0.063
Se 2i 0.430 0.885 0.860
Se 2i 0.549 0.893 0.099
Se 2i 0.469 0.617 0.937
Se 2i 0.951 0.323 0.901
Se 2i 0.070 0.485 0.140
Xe 2i 0.196 0.408 0.391
Xe 2i 0.850 0.006 0.701
Xe 2i 0.655 0.695 0.311
Xe 2i 0.262 0.823 0.523
V has 6 Se at 2.39–2.49 Å; V–V contacts of 2.70 Å; Se–Se contacts of 2.34 Å.

The relaxation of VSe3Xe2 on the coarser k-mesh, printed by the script:
step   energy/eV  volume/Å³  force/(eV/Å)  pressure/GPa  cycles
   1  -428.98178    898.577        0.4569          0.01      13
   2  -428.99054    915.622        0.4258        -0.075      12
   3  -429.01637    908.539        0.1942         0.063      12
   4  -429.03131     911.92        0.0204         0.023      11

VASP's OSZICAR for VSe3Xe2, on the final 4×2×2 k-mesh:
       N       E                     dE             d eps       ncg     rms          rms(c)
DAV:   1    -0.435541664928E+03   -0.43554E+03   -0.37578E+01  5064   0.506E+01    0.198E+01
DAV:   2    -0.481084932820E+03   -0.45543E+02   -0.58480E+01  5464   0.118E+02    0.652E+01
DAV:   3    -0.427572269241E+03    0.53513E+02   -0.67917E+01  4984   0.161E+02    0.938E+00
DAV:   4    -0.429107325985E+03   -0.15351E+01   -0.13059E+01  5080   0.199E+01    0.387E+00
DAV:   5    -0.429149747566E+03   -0.42422E-01   -0.87768E-01  5056   0.776E+00    0.326E+00
DAV:   6    -0.429100109790E+03    0.49638E-01   -0.99495E-02  5624   0.329E+00    0.234E+00
DAV:   7    -0.429064279337E+03    0.35830E-01   -0.57308E-02  5320   0.275E+00    0.128E+00
DAV:   8    -0.429049052675E+03    0.15227E-01   -0.54674E-02  5688   0.265E+00    0.351E-01
DAV:   9    -0.429049159792E+03   -0.10712E-03   -0.15718E-02  5432   0.625E-01    0.198E-01
DAV:  10    -0.429048960030E+03    0.19976E-03   -0.24939E-03  5832   0.370E-01    0.108E-01
DAV:  11    -0.429048559736E+03    0.40029E-03   -0.88670E-04  5248   0.187E-01    0.331E-02
DAV:  12    -0.429048571578E+03   -0.11842E-04   -0.54807E-04  4824   0.105E-01    0.204E-02
DAV:  13    -0.429048559228E+03    0.12349E-04   -0.48419E-05  3976   0.582E-02    0.849E-03
DAV:  14    -0.429048554692E+03    0.45368E-05   -0.53513E-05  3720   0.482E-02
   1 F= -.42904855E+03 E0= -.42904855E+03  d E =-.155668E-22

VSe3, as DFT relaxed it:
P21/m; a 9.794, b 3.351, c 15.789, α 90.0, β 107.9, γ 90.0
V 2e 0.642 0.250 0.117
V 2e 0.296 0.750 0.181
V 2e 0.301 0.250 0.454
Se 2e 0.437 0.750 0.062
Se 2e 0.825 0.750 0.093
Se 2e 0.776 0.750 0.234
Se 2e 0.148 0.250 0.077
Se 2e 0.198 0.250 0.270
Se 2e 0.505 0.250 0.236
Se 2e 0.096 0.750 0.415
Se 2e 0.459 0.750 0.416
Se 2e 0.240 0.750 0.562
V has 7 or 8 Se at 2.48–2.77 Å; Se–Se contacts of 2.32–2.77 Å.

The relaxation of VSe3 on the coarser k-mesh, printed by the script:
step   energy/eV  volume/Å³  force/(eV/Å)  pressure/GPa  cycles
   1  -363.32491    510.101         0.423        -0.912      28
   2  -363.33976    499.946        0.3211        -0.506      17
   3  -363.39297    508.818        0.3774        -0.845      20
   4  -363.41787    516.704        0.2411        -1.127      19
   5  -363.48226    508.647        0.1798        -0.942      17
   6  -363.52301    498.591         0.179        -0.627      16
   7  -363.54054    497.054        0.1657        -0.508      15
   8  -363.56859    491.108        0.0804        -0.029      16
   9  -363.57419    492.984         0.028         0.013      13

VASP's OSZICAR for VSe3, on the final 10×4×3 k-mesh:
       N       E                     dE             d eps       ncg     rms          rms(c)
DAV:   1     0.305192736975E+04    0.30519E+04   -0.84476E+04 23746   0.172E+03
DAV:   2     0.267931958620E+03   -0.27840E+04   -0.26506E+04 36336   0.106E+03
DAV:   3    -0.360916795541E+03   -0.62885E+03   -0.59029E+03 39130   0.578E+02
DAV:   4    -0.447501322297E+03   -0.86585E+02   -0.82940E+02 38216   0.260E+02
DAV:   5    -0.457704494925E+03   -0.10203E+02   -0.98860E+01 38664   0.660E+01
DAV:   6    -0.459191371177E+03   -0.14869E+01   -0.14425E+01 38744   0.242E+01    0.467E+01
DAV:   7    -0.360606778638E+03    0.98585E+02   -0.10085E+02 36560   0.107E+02    0.150E+01
DAV:   8    -0.363097296059E+03   -0.24905E+01   -0.19944E+01 37020   0.275E+01    0.139E+01
DAV:   9    -0.363413020877E+03   -0.31572E+00   -0.34418E+00 37720   0.158E+01    0.102E+01
DAV:  10    -0.363609666110E+03   -0.19665E+00   -0.27753E+00 38096   0.143E+01    0.577E+00
DAV:  11    -0.363538810713E+03    0.70855E-01   -0.80988E-01 38976   0.857E+00    0.298E+00
DAV:  12    -0.363577201506E+03   -0.38391E-01   -0.29707E-01 38296   0.647E+00    0.158E+00
DAV:  13    -0.363567971645E+03    0.92299E-02   -0.93392E-02 38592   0.271E+00    0.782E-01
DAV:  14    -0.363577764823E+03   -0.97932E-02   -0.46737E-02 38720   0.203E+00    0.802E-01
DAV:  15    -0.363582755900E+03   -0.49911E-02   -0.48256E-02 39736   0.304E+00    0.756E-01
DAV:  16    -0.363577221601E+03    0.55343E-02   -0.16137E-02 39056   0.165E+00    0.176E-01
DAV:  17    -0.363577950126E+03   -0.72852E-03   -0.28081E-03 38576   0.409E-01    0.128E-01
DAV:  18    -0.363578152757E+03   -0.20263E-03   -0.13481E-03 38264   0.282E-01    0.658E-02
DAV:  19    -0.363578210536E+03   -0.57779E-04   -0.38699E-04 33880   0.131E-01    0.349E-02
DAV:  20    -0.363578239476E+03   -0.28940E-04   -0.11153E-04 25528   0.659E-02    0.241E-02
DAV:  21    -0.363578252101E+03   -0.12624E-04   -0.70886E-05 24176   0.621E-02    0.121E-02
DAV:  22    -0.363578258216E+03   -0.61155E-05   -0.27295E-05 20448   0.530E-02
   1 F= -.36357826E+03 E0= -.36356412E+03  d E =-.282848E-01  mag=     2.4411

N, as DFT relaxed it:
P42/mnm; a 3.963, b 3.963, c 5.140, α 90.0, β 90.0, γ 90.0
N 4f 0.902 0.902 0.000
N–N contacts of 1.10 Å.

The relaxation of N on the coarser k-mesh, printed by the script:
step  energy/eV  volume/Å³  force/(eV/Å)  pressure/GPa  cycles
   1  -36.09055     89.163        0.7985          0.74       8
   2   -36.0929     87.388        0.8177         0.817       9
   3  -36.09998     82.655        0.3877         0.419       8
   4  -36.10111     82.069        0.0048        -0.115       8
   5  -36.10132     81.142        0.0217        -0.126       8
   6  -36.10168     80.093        0.0029        -0.033       7
   7  -36.10164     80.718        0.0047        -0.097       9

VASP's OSZICAR for N, on the final 8×8×7 k-mesh:
       N       E                     dE             d eps       ncg     rms          rms(c)
DAV:   1    -0.361053631747E+02   -0.36105E+02   -0.62533E-01  2880   0.129E+01    0.654E-01
DAV:   2    -0.361016075622E+02    0.37556E-02   -0.13183E-02  3856   0.107E+00    0.344E-01
DAV:   3    -0.361016013396E+02    0.62225E-05   -0.34395E-03  4232   0.624E-01    0.723E-02
DAV:   4    -0.361016442937E+02   -0.42954E-04   -0.12937E-04  4576   0.113E-01    0.242E-02
DAV:   5    -0.361016557578E+02   -0.11464E-04   -0.96922E-06  3792   0.270E-02    0.373E-03
DAV:   6    -0.361016569799E+02   -0.12221E-05   -0.75123E-07  3240   0.107E-02    0.120E-03
DAV:   7    -0.361016577016E+02   -0.72174E-06   -0.36364E-07  3216   0.700E-03
   1 F= -.36101658E+02 E0= -.36101658E+02  d E =-.258991E-11

V4N3, as DFT relaxed it:
I4/mmm; a 4.054, b 4.054, c 7.936, α 90.0, β 90.0, γ 90.0
V 4c 0.500 0.000 0.000
V 4e 0.500 0.500 0.756
N 4d 0.500 0.000 0.750
N 2a 0.000 0.000 0.000
V has 4 or 5 N at 1.98–2.03 Å; V–V contacts of 2.80–2.87 Å.

The relaxation of V4N3 on the coarser k-mesh, printed by the script:
step  energy/eV  volume/Å³  force/(eV/Å)  pressure/GPa  cycles
   1  -98.63428     66.454        0.3057        -6.295      11
   2  -98.67042      65.28        0.0342        -0.099      11
   3  -98.67106     65.209        0.0101         0.128      12

VASP's OSZICAR for V4N3, on the final 9×9×8 k-mesh:
       N       E                     dE             d eps       ncg     rms          rms(c)
DAV:   1    -0.987969125903E+02   -0.98797E+02   -0.21728E+00 31652   0.226E+01    0.360E+00
DAV:   2    -0.100078926615E+03   -0.12820E+01   -0.57600E+00 31813   0.406E+01    0.119E+01
DAV:   3    -0.985796768947E+02    0.14992E+01   -0.37377E+00 31812   0.287E+01    0.599E-01
DAV:   4    -0.986717107723E+02   -0.92034E-01   -0.23477E-01 31438   0.501E+00    0.385E-01
DAV:   5    -0.986737179848E+02   -0.20072E-02   -0.23848E-02 31868   0.219E+00    0.237E-01
DAV:   6    -0.986741306832E+02   -0.41270E-03   -0.35477E-03 34596   0.691E-01    0.120E-01
DAV:   7    -0.986742198261E+02   -0.89143E-04   -0.78000E-04 34628   0.251E-01    0.204E-02
DAV:   8    -0.986742415656E+02   -0.21740E-04   -0.18549E-04 25924   0.950E-02    0.954E-03
DAV:   9    -0.986742476155E+02   -0.60499E-05   -0.50992E-05 21652   0.606E-02    0.568E-03
DAV:  10    -0.986742496126E+02   -0.19971E-05   -0.15850E-05 20420   0.397E-02
   1 F= -.98674250E+02 E0= -.98664672E+02  d E =-.191558E-01

V5N6, as DFT relaxed it:
P63/mcm; a 4.830, b 4.830, c 9.618, α 90.0, β 90.0, γ 120.0
V 6g 0.677 0.000 0.750
V 4d 0.333 0.667 0.500
N 12k 0.340 0.340 0.377
V has 6 N at 1.99–2.03 Å; V–V contacts of 2.71–2.83 Å.

The relaxation of V5N6 on the coarser k-mesh, printed by the script:
step   energy/eV  volume/Å³  force/(eV/Å)  pressure/GPa  cycles
   1  -293.41237    195.904        0.2541        -2.214      34
   2   -293.4312    194.289        0.0294             0      12

VASP's OSZICAR for V5N6, on the final 8×8×4 k-mesh:
       N       E                     dE             d eps       ncg     rms          rms(c)
DAV:   1     0.609144426233E+04    0.60914E+04   -0.85534E+04 16840   0.250E+03
DAV:   2     0.934047709394E+03   -0.51574E+04   -0.49848E+04 22112   0.148E+03
DAV:   3    -0.145694006053E+03   -0.10797E+04   -0.10043E+04 27688   0.943E+02
DAV:   4    -0.401736805351E+03   -0.25604E+03   -0.23410E+03 28386   0.490E+02
DAV:   5    -0.452086808630E+03   -0.50350E+02   -0.48576E+02 28672   0.242E+02
DAV:   6    -0.460919863093E+03   -0.88331E+01   -0.86283E+01 28424   0.714E+01    0.672E+01
DAV:   7    -0.299252343029E+03    0.16167E+03   -0.14593E+02 25448   0.139E+02    0.346E+01
DAV:   8    -0.297634490749E+03    0.16179E+01   -0.21917E+02 26832   0.118E+02    0.339E+01
DAV:   9    -0.306577245406E+03   -0.89428E+01   -0.30373E+01 28856   0.410E+01    0.395E+01
DAV:  10    -0.307924928204E+03   -0.13477E+01   -0.73473E+00 27568   0.158E+01    0.415E+01
DAV:  11    -0.308875673166E+03   -0.95074E+00   -0.27334E+00 29264   0.678E+00    0.426E+01
DAV:  12    -0.300083513012E+03    0.87922E+01   -0.84436E+00 24432   0.406E+01    0.360E+01
DAV:  13    -0.302063978570E+03   -0.19805E+01   -0.27015E+01 23728   0.503E+01    0.312E+01
DAV:  14    -0.303216479903E+03   -0.11525E+01   -0.11508E+02 26144   0.898E+01    0.346E+01
DAV:  15    -0.297587386860E+03    0.56291E+01   -0.17814E+01 25112   0.281E+01    0.274E+01
DAV:  16    -0.293200596155E+03    0.43868E+01   -0.19755E+01 26016   0.236E+01    0.102E+01
DAV:  17    -0.293680273378E+03   -0.47968E+00   -0.33071E+00 28376   0.126E+01    0.892E+00
DAV:  18    -0.293439476001E+03    0.24080E+00   -0.31076E+00 24976   0.130E+01    0.430E+00
DAV:  19    -0.293492335441E+03   -0.52859E-01   -0.34229E-01 27952   0.383E+00    0.362E+00
DAV:  20    -0.293485263498E+03    0.70719E-02   -0.41436E-02 27304   0.167E+00    0.345E+00
DAV:  21    -0.293482808420E+03    0.24551E-02   -0.77551E-02 26832   0.219E+00    0.242E+00
DAV:  22    -0.293453655464E+03    0.29153E-01   -0.75826E-02 26880   0.302E+00    0.103E+00
DAV:  23    -0.293450888749E+03    0.27667E-02   -0.13712E-02 29024   0.110E+00    0.732E-01
DAV:  24    -0.293448446216E+03    0.24425E-02   -0.11358E-02 28208   0.634E-01    0.585E-01
DAV:  25    -0.293448341640E+03    0.10458E-03   -0.99567E-03 25736   0.942E-01    0.331E-01
DAV:  26    -0.293448593497E+03   -0.25186E-03   -0.26928E-03 27576   0.414E-01    0.124E-01
DAV:  27    -0.293448567032E+03    0.26465E-04   -0.31252E-04 24544   0.162E-01    0.104E-01
DAV:  28    -0.293448495801E+03    0.71231E-04   -0.47386E-04 25880   0.130E-01    0.711E-02
DAV:  29    -0.293448497037E+03   -0.12356E-05   -0.29525E-04 25640   0.168E-01    0.490E-02
DAV:  30    -0.293448497522E+03   -0.48485E-06   -0.34827E-05 16632   0.515E-02
   1 F= -.29344850E+03 E0= -.29343399E+03  d E =-.290127E-01  mag=     1.9100

The lowest states of the two searches for VSe3N, in the potential:
group  atoms  Å³/atom  meV/atom
Pnnm      40    21.09       0.0
P2/m      40    21.45      10.6
Cm        10    21.10      11.4
P-1       20    22.28      13.6
Pm        40    21.70      14.2
P-1       20    25.24      14.3
P-1       40    25.42      14.6
P1        20    25.57      14.8
P-1       40    22.21      15.2
P-1       20    24.97      16.5
P1        40    25.59      17.1
P1        40    25.56      17.1

The lowest of them:
P21212; a 8.734, b 15.199, c 6.356, α 90.0, β 90.0, γ 90.0
V 4c 0.012 0.834 0.501
V 4c 0.512 0.666 0.001
Se 4c 0.609 0.548 0.750
Se 4c 0.639 0.775 0.750
Se 4c 0.285 0.677 0.750
Se 4c 0.396 0.780 0.250
Se 4c 0.397 0.552 0.250
Se 4c 0.742 0.667 0.250
N 4c 0.540 0.972 0.500
N 4c 0.460 0.028 0.001
V has 6 Se at 2.55–2.56 Å; N–N contacts of 1.10 Å; Se–Se contacts of 2.39–2.40 Å.

The lowest states of the two searches for VSe2N, in the potential:
group  atoms  Å³/atom  meV/atom
P1         8    19.80       0.0
P1         8    19.83       0.0
P-1        8    19.85       1.1
P1         8    19.86       1.1
P1         8    19.89       1.4
P1         8    19.91       1.6
P-1       16    22.97      19.1
P1        16    22.98      19.2
P1        32    23.01      19.2
P1        16    23.00      19.2
P1        16    23.00      19.2
P1        32    23.18      20.0

The lowest of them:
P1; a 3.311, b 3.312, c 16.760, α 88.6, β 84.5, γ 60.0
V 0.544 0.920 0.269
V 0.420 0.529 0.898
Se 0.824 0.268 0.364
Se 0.806 0.847 0.803
Se 0.264 0.572 0.175
Se 0.034 0.210 0.992
N 0.370 0.995 0.551
N 0.266 0.121 0.614
V has 6 Se at 2.48 Å; N–N contacts of 1.10 Å.

The lowest states of the two searches for VSeN, in the potential:
group  atoms  Å³/atom  meV/atom
P-1       36    13.74       0.0
P-1       36    13.74       0.0
P1        36    13.77       2.1
P1        36    13.78       2.4
P-1       54    13.66       3.5
P-1       54    13.81       3.6
P-1       36    13.70       3.8
P1        36    13.70       3.9
P1        36    13.83      28.9
P1        36    14.50      29.9
P1        36    14.50      29.9
P1        36    14.65      33.0

The lowest of them:
P-1; a 5.617, b 8.448, c 11.144, α 75.4, β 75.7, γ 90.0
V 2i 0.577 0.053 0.591
V 2i 0.084 0.050 0.593
V 2i 0.577 0.386 0.591
V 2i 0.427 0.282 0.402
V 2i 0.084 0.388 0.594
V 2i 0.917 0.284 0.401
Se 2i 0.538 0.011 0.158
Se 2i 0.050 0.012 0.156
Se 2i 0.505 0.364 0.154
Se 2i 0.462 0.283 0.842
Se 2i 0.090 0.367 0.151
Se 2i 0.949 0.282 0.845
N 2i 0.678 0.119 0.390
N 2i 0.174 0.116 0.399
N 2i 0.678 0.454 0.390
N 2i 0.325 0.217 0.600
N 2i 0.175 0.451 0.398
N 2i 0.829 0.219 0.594
V has 6 Se/N at 1.96–2.63 Å; V–V contacts of 2.72–2.87 Å; Se–Se contacts of 2.34–2.75 Å.

The lowest states of the two searches for V2Se2N, in the potential:
group  atoms  Å³/atom  meV/atom
P-3m1      5    14.73       0.0
P-3m1      5    14.73       0.0
R-3m       5    14.82       1.6
R-3m       5    14.82       1.6
Cm        10    14.67      20.8
C2/m      20    15.82      22.9
R-3m      10    14.59      31.9
Cm        10    14.63      32.9
P3m1      10    15.48      34.3
P3m1       5    14.61      39.1
R-3m       5    14.45      54.3
R-3m       5    14.55      56.4

The lowest of them:
P-3m1; a 3.132, b 3.132, c 8.668, α 90.0, β 90.0, γ 120.0
V 2d 0.333 0.667 0.116
Se 2d 0.333 0.667 0.688
N 1a 0.000 0.000 0.000
V has 6 Se/N at 2.07–2.48 Å; V–V contacts of 2.70 Å.

The lowest states of the two searches for V2Se6N, in the potential:
group  atoms  Å³/atom  meV/atom
P1        36    22.48       0.0
P1        36    22.40       0.2
P1        36    22.46       0.3
P1        36    22.16      10.9
P1        36    22.20      10.9
P1        36    22.27      11.3
P1        36    22.63      13.8
Cm        18    22.02      14.5
Cm        18    21.50      15.2
P1        36    23.79      15.2
P1        18    21.55      16.0
Cm        18    21.56      16.0

The lowest of them:
P1; a 6.568, b 10.708, c 11.999, α 87.5, β 74.2, γ 85.6
V 0.464 0.597 0.037
V 0.334 0.602 0.791
V 0.591 0.596 0.287
V 0.213 0.599 0.536
V 0.963 0.597 0.037
V 0.836 0.599 0.787
V 0.094 0.593 0.282
V 0.713 0.599 0.536
Se 0.262 0.173 0.399
Se 0.473 0.122 0.621
Se 0.164 0.022 0.700
Se 0.026 0.747 0.869
Se 0.272 0.450 0.955
Se 0.401 0.446 0.205
Se 0.148 0.454 0.706
Se 0.522 0.449 0.457
Se 0.405 0.747 0.617
Se 0.280 0.743 0.365
Se 0.535 0.008 0.325
Se 0.655 0.745 0.118
Se 0.823 0.123 0.309
Se 0.901 0.196 0.755
Se 0.603 0.086 0.792
Se 0.528 0.749 0.869
Se 0.772 0.450 0.956
Se 0.898 0.446 0.205
Se 0.643 0.454 0.707
Se 0.021 0.450 0.457
Se 0.904 0.747 0.617
Se 0.785 0.742 0.365
Se 0.961 0.065 0.473
Se 0.154 0.745 0.118
N 0.362 0.057 0.075
N 0.833 0.115 0.040
N 0.923 0.025 0.013
N 0.292 0.153 0.095
V has 6 Se at 2.45–2.51 Å; N–N contacts of 1.10 Å; Se–Se contacts of 2.30–2.43 Å.

The lowest states of the two searches for VSe3, in the potential:
group  atoms  Å³/atom  meV/atom
C2/m      16    20.16       0.0
P21/m     24    19.53       0.5
P21/m     24    19.53       0.5
C2/m      24    20.18       3.5
C2/m      24    20.18       3.5
Pm        16    20.02       4.7
Pm        16    20.03       4.7
Pm        32    19.73       8.6
P-1       48    20.32       8.9
P-1       48    20.76       9.7
P-1       32    21.01      10.4
P-1       32    20.09      11.2

The lowest of them:
P-1; a 3.296, b 9.650, c 10.404, α 80.9, β 80.9, γ 90.0
V 2i 0.337 0.451 0.324
V 2i 0.120 0.155 0.761
Se 2i 0.206 0.387 0.588
Se 2i 0.176 0.754 0.649
Se 2i 0.558 0.982 0.884
Se 2i 0.576 0.317 0.850
Se 2i 0.925 0.401 0.149
Se 2i 0.697 0.082 0.607
V has 7 or 8 Se at 2.47–2.68 Å; Se–Se contacts of 2.35–2.46 Å.

The lowest states of the two searches for VSe3Xe, in the potential:
group  atoms  Å³/atom  meV/atom
P1        20    29.07       0.0
P1        20    29.19       0.9
P1        20    33.60      13.5
P1        20    33.69      13.9
P1        20    33.60      15.6
P1        20    33.65      15.7
P1        40    32.62      19.2
P1        20    32.71      19.4
P1        20    32.60      19.5
P1        20    32.75      19.8
P1        20    32.72      20.0
P1        60    32.62      20.1

The lowest of them:
P1; a 5.181, b 6.890, c 16.550, α 94.9, β 99.0, γ 90.0
V 0.590 0.159 0.587
V 0.002 0.345 0.410
V 0.589 0.632 0.583
V 0.004 0.872 0.413
Se 0.859 0.418 0.683
Se 0.173 0.086 0.312
Se 0.420 0.418 0.684
Se 0.733 0.086 0.313
Se 0.061 0.138 0.528
Se 0.531 0.366 0.469
Se 0.853 0.912 0.677
Se 0.177 0.593 0.320
Se 0.415 0.912 0.676
Se 0.739 0.592 0.319
Se 0.057 0.627 0.521
Se 0.535 0.877 0.475
Xe 0.346 0.299 0.105
Xe 0.744 0.208 0.901
Xe 0.840 0.791 0.095
Xe 0.240 0.709 0.893
V has 8 Se at 2.50–2.78 Å; Se–Se contacts of 2.27–2.28 Å.

The lowest states of the two searches for VSe3Xe2, in the potential:
group  atoms  Å³/atom  meV/atom
C2/m      24    37.44       0.0
P1        24    38.28       0.7
P1        24    38.04       0.8
P-1       24    38.17       1.0
P-1       24    36.23       1.8
P1        24    39.10       2.4
P1        24    37.65       2.4
P1        24    39.41       2.5
P1        24    38.47       4.0
C2/m      24    37.39       4.8
P1        48    37.46       5.6
P1        48    37.48       6.0

The lowest of them:
P-1; a 5.912, b 10.890, c 14.765, α 75.0, β 78.5, γ 90.0
V 2i 0.267 0.000 0.000
V 2i 0.767 0.500 0.000
Se 2i 0.966 0.837 0.069
Se 2i 0.571 0.110 0.858
Se 2i 0.451 0.111 0.097
Se 2i 0.534 0.385 0.931
Se 2i 0.048 0.679 0.903
Se 2i 0.929 0.511 0.142
Xe 2i 0.803 0.592 0.391
Xe 2i 0.150 0.996 0.702
Xe 2i 0.345 0.304 0.312
Xe 2i 0.739 0.181 0.523
V has 6 Se at 2.39–2.50 Å; V–V contacts of 2.75–2.76 Å; Se–Se contacts of 2.32–2.33 Å.

The lowest states of the two searches for VN, in the potential:
group    atoms  Å³/atom  meV/atom
P-6m2        2     8.48       0.0
P-6m2        2     8.48       0.0
I41md       12     8.46      19.3
Imm2         8     8.47      19.7
Pmm2        12     8.47      24.1
Amm2         6     8.47      24.9
I41md        4     8.47      31.0
I41md        4     8.47      31.0
P-6m2       12     8.47      31.6
P63/mmc      8     8.46      43.5
P63/mmc      8     8.46      43.5
R3m         24     8.48      46.6

The lowest of them:
P-6m2; a 2.727, b 2.727, c 2.633, α 90.0, β 90.0, γ 120.0
V 1c 0.333 0.667 0.000
N 1b 0.000 0.000 0.500
V has 6 N at 2.05 Å; V–V contacts of 2.63–2.73 Å.
